# Charges and bonding: Os5Pd3, polymorph S4

Calculated with VASP (r²SCAN+rVV10 and r²SCAN).

Os5Pd3 is treated as an alloy, with no charges.

Charges and bonding of Os5Pd3 in polymorph S4
Structure: S4 (P3m1), 16 atoms
Method: Bader basins of the density in r²SCAN with rVV10, by critic2

Bader charges (e) and basin volumes (Å³), as each element's mean (± is the change with lighter settings, and at least 0.01)
Os: +0.02 ± 0.01, volume 14.0, sites from -0.02 to +0.06
Pd: -0.03 ± 0.01, volume 14.7, sites from -0.06 to 0.00

Hirshfeld charges (e), as each element's mean
Os -0.02, Pd +0.03

Least density on the line between neighbours (e/Å³), as a mean, with their mean distance and the ELF there
Os–Os: 0.48 at 2.70 Å, ELF 0.41
Os–Pd: 0.37 at 2.73 Å, ELF 0.29
Pd–Pd: 0.29 at 2.76 Å, ELF 0.18

Range of the smooth density's electrostatic energy at the nuclei, among each element's sites (eV; not core levels: no exchange, correlation or one-centre terms)
Os 0.24, Pd 0.48

Wall time and hardware
Rough PBE steps, only to start the orbitals (for the charges; the 2 starts that it took to settle the electrons), in VASP at 600 eV, 16 atoms of S4 (P3m1), 24 k-points, 150 bands: 2234 s on 16 CPU cores (Intel(R) Xeon(R) Processor @ 2.80GHz)
r²SCAN+rVV10, self-consistent (for the charges; the 2 passes that it took to settle the electrons), in VASP at 600 eV, 16 atoms of S4 (P3m1), 24 k-points, 150 bands: 3298 s on 16 CPU cores (Intel(R) Xeon(R) Processor @ 2.80GHz)
r²SCAN+rVV10, ELF of converged orbitals (for the charges), in VASP at 600 eV, 16 atoms of S4 (P3m1), 24 k-points, 152 bands: 7 s on 16 CPU cores (Intel(R) Xeon(R) Processor @ 2.80GHz)
Rough PBE steps, only to start the orbitals (for the charges' error bars; the 2 starts that it took to settle the electrons), in VASP at 500 eV, 16 atoms of S4 (P3m1), 14 k-points, 149 bands: 877 s on 16 CPU cores (AMD EPYC)
r²SCAN, self-consistent (for the charges' error bars; the 2 passes that it took to settle the electrons), in VASP at 500 eV, 16 atoms of S4 (P3m1), 14 k-points, 149 bands: 1211 s on 16 CPU cores (AMD EPYC)
Bader basins in critic2, 16 atoms of S4 (P3m1), grid 40×40×512: 1.8 s with 16 CPU threads (Intel(R) Xeon(R) Processor @ 2.80GHz)
Hirshfeld charges in critic2, 16 atoms of S4 (P3m1), grid 40×40×512: 9.3 s with 16 CPU threads (Intel(R) Xeon(R) Processor @ 2.80GHz)
